# A search for the first reaction for F1-1: BaReMo5

Its self-consistent runs, the preliminary ones and those for corrections included. Energies and band edges depend on the cutoff and k-points, and different programs and functionals share no zero
| Program | Functional | Cutoff (eV) | Cell | Å³/atom | k-points | Energy (eV) | Pressure (GPa) | Largest force (eV/Å) |
| --- | --- | --- | --- | --- | --- | --- | --- | --- |
| VASP | r2scan+rvv10 (spin) | 500 | Re24Mo5 | 15.180 | 4 | −1426.47902 |  | 0.2404 |
| VASP | r2scan+rvv10 | 600 | Re24Mo5 | 15.059 | 4 | −1426.83970 | 0.002 | 0.0057 |
| VASP | r2scan+rvv10 (spin) | 500 | Re24Mo5 | 15.059 | 8 | −1426.44969 |  | 0.0378 |
| VASP | r2scan+rvv10 | 500 | Re24Mo5 | 15.059 | 8 | −1426.44972 |  | 0.0390 |
| VASP | r2scan+rvv10 | 600 | Re24Mo5 | 15.059 | 10 | −1426.73277 | −0.006 | 0.0755 |
| VASP | r2scan+rvv10 (spin) | 500 | Ti5Re24 | 15.327 | 4 | −1374.27372 |  | 0.1660 |
| VASP | r2scan+rvv10 | 600 | Ti5Re24 | 15.140 | 4 | −1374.69358 | 0.034 | 0.0043 |
| VASP | r2scan+rvv10 (spin) | 500 | Ti5Re24 | 15.140 | 8 | −1374.34174 |  | 0.0461 |
| VASP | r2scan+rvv10 | 500 | Ti5Re24 | 15.140 | 8 | −1374.34175 |  | 0.0444 |
| VASP | r2scan+rvv10 | 600 | Ti5Re24 | 15.140 | 10 | −1374.65126 | 0.061 | 0.0455 |
| VASP | r2scan+rvv10 (spin) | 500 | Ti1Re2Mo1 | 15.128 | 8 | −150.65082 |  | 0.0000 |
| VASP | r2scan+rvv10 | 600 | Ti1Re2Mo1 | 14.947 | 8 | −150.70311 | 0.240 | 0.0000 |
| VASP | r2scan+rvv10 | 600 | Ti1Re2Mo1 | 14.947 | 29 | −150.62536 | 0.328 | 0.0000 |
| VASP | r2scan+rvv10 (spin) | 500 | Ti1Re2Mo1 | 14.947 | 20 | −150.57992 |  | 0.0000 |
| VASP | r2scan+rvv10 | 500 | Ti1Re2Mo1 | 14.947 | 20 | −150.57992 |  | 0.0000 |
| VASP | r2scan+rvv10 | 600 | Ti1Re2Mo1 | 14.947 | 72 | −150.63311 | 0.348 | 0.0000 |
